# More states and competing phases in DFT: Ba12Zr2Ti2Si3Ge3Pb2O36

DFT here is VASP in r²SCAN+rVV10.

Pb3O4, as DFT relaxed it:
P42/mbc; a 8.821, b 8.821, c 6.608, α 90.0, β 90.0, γ 90.0
Pb 8h 0.161 0.856 0.500
Pb 4d 0.000 0.500 0.750
O 8h 0.863 0.406 0.500
O 8g 0.172 0.328 0.750
Pb has 3 or 6 O at 2.15–2.33 Å.

The relaxation of Pb3O4 on the coarser k-mesh, printed by the script:
step   energy/eV  volume/Å³  force/(eV/Å)  pressure/GPa  cycles
   1  -792.21768    529.253        0.0635        -1.133       9
   2  -792.27218    518.736         0.067        -0.239      11
   3  -792.28348    514.179        0.0127         0.021      11

VASP's OSZICAR for Pb3O4, on the final 4×3×3 k-mesh:
       N       E                     dE             d eps       ncg     rms          rms(c)
DAV:   1    -0.792292446799E+03   -0.79229E+03   -0.42459E+00  3940   0.185E+01    0.176E+00
DAV:   2    -0.792299024820E+03   -0.65780E-02   -0.68681E-01  5200   0.450E+00    0.923E-01
DAV:   3    -0.792303811781E+03   -0.47870E-02   -0.57295E-02  5504   0.125E+00    0.496E-01
DAV:   4    -0.792305543562E+03   -0.17318E-02   -0.11751E-02  5424   0.115E+00    0.182E-01
DAV:   5    -0.792305218677E+03    0.32489E-03   -0.21477E-03  5676   0.364E-01    0.432E-02
DAV:   6    -0.792305255489E+03   -0.36812E-04   -0.56974E-04  5392   0.149E-01    0.200E-02
DAV:   7    -0.792305257241E+03   -0.17526E-05   -0.32133E-05  2964   0.548E-02
   1 F= -.79230526E+03 E0= -.79230526E+03  d E =-.365980E-48

Ba3Zr2PbO9, as DFT relaxed it:
P-3m1; a 5.965, b 5.965, c 7.306, α 90.0, β 90.0, γ 120.0
Ba 2d 0.333 0.667 0.664
Ba 1a 0.000 0.000 0.000
Zr 2d 0.333 0.667 0.163
Pb 1b 0.000 0.000 0.500
O 6i 0.830 0.170 0.671
O 3e 0.500 0.000 0.000
Ba has 12 O at 2.98–3.00 Å; Zr has 6 O at 2.08–2.09 Å; Pb has 6 O at 2.15 Å.

The relaxation of Ba3Zr2PbO9 on the coarser k-mesh, printed by the script:
step   energy/eV  volume/Å³  force/(eV/Å)  pressure/GPa  cycles
   1  -284.87168    227.544        0.2261        -1.553       9
   2  -284.88588    225.109        0.0128         0.054      11

VASP's OSZICAR for Ba3Zr2PbO9, on the final 5×5×3 k-mesh:
       N       E                     dE             d eps       ncg     rms          rms(c)
DAV:   1    -0.284917038899E+03   -0.28492E+03   -0.49592E+00  3056   0.168E+01    0.178E+00
DAV:   2    -0.284903997506E+03    0.13041E-01   -0.21566E-01  3440   0.297E+00    0.104E+00
DAV:   3    -0.284895246128E+03    0.87514E-02   -0.86676E-02  3432   0.153E+00    0.340E-01
DAV:   4    -0.284894303075E+03    0.94305E-03   -0.62602E-03  3504   0.661E-01    0.176E-01
DAV:   5    -0.284894032691E+03    0.27038E-03   -0.19314E-03  3624   0.268E-01    0.558E-02
DAV:   6    -0.284893999985E+03    0.32707E-04   -0.24798E-04  3448   0.113E-01    0.253E-02
DAV:   7    -0.284893979911E+03    0.20074E-04   -0.26672E-05  2528   0.438E-02    0.589E-03
DAV:   8    -0.284893979922E+03   -0.10952E-07   -0.31724E-06  2032   0.199E-02
   1 F= -.28489398E+03 E0= -.28489398E+03  d E =-.113207E-37

Ba2ZrTiO6, as DFT relaxed it:
Fm-3m; a 8.169, b 8.169, c 8.169, α 90.0, β 90.0, γ 90.0
Ba 8c 0.250 0.750 0.750
Zr 4b 0.500 0.000 0.000
Ti 4a 0.000 0.000 0.000
O 24e 0.500 0.743 0.000
Ba has 12 O at 2.89 Å; Zr has 6 O at 2.10 Å; Ti has 6 O at 1.98 Å.

The relaxation of Ba2ZrTiO6 on the coarser k-mesh, printed by the script:
step   energy/eV  volume/Å³  force/(eV/Å)  pressure/GPa  cycles
   1  -164.38304    137.186          0.03        -1.112       8
   2  -164.38506    136.274        0.0003         0.061      11

VASP's OSZICAR for Ba2ZrTiO6, on the final 5×5×5 k-mesh:
       N       E                     dE             d eps       ncg     rms          rms(c)
DAV:   1    -0.164481285281E+03   -0.16448E+03   -0.33467E+00  1792   0.188E+01    0.214E+00
DAV:   2    -0.164401297476E+03    0.79988E-01   -0.28862E-01  2000   0.968E+00    0.112E+00
DAV:   3    -0.164388271400E+03    0.13026E-01   -0.36748E-02  2040   0.324E+00    0.573E-01
DAV:   4    -0.164386720050E+03    0.15513E-02   -0.15776E-02  1952   0.854E-01    0.119E-01
DAV:   5    -0.164386837775E+03   -0.11773E-03   -0.10732E-03  1936   0.328E-01    0.544E-02
DAV:   6    -0.164386824356E+03    0.13419E-04   -0.14007E-04  2048   0.108E-01    0.950E-03
DAV:   7    -0.164386824788E+03   -0.43219E-06   -0.17306E-05  1752   0.427E-02
   1 F= -.16438682E+03 E0= -.16438682E+03  d E =-.526703E-53

PbO, as DFT relaxed it:
P4/nmm (origin choice 1); a 3.985, b 3.985, c 5.025, α 90.0, β 90.0, γ 90.0
Pb 2c 0.500 0.000 0.236
O 2a 0.500 0.500 0.000
Pb has 4 O at 2.32 Å.

The relaxation of PbO on the coarser k-mesh, printed by the script:
step   energy/eV  volume/Å³  force/(eV/Å)  pressure/GPa  cycles
   1  -127.69711     84.921        0.1228        -0.824       8
   2   -127.7068     83.228        0.1306        -0.402      10
   3  -127.71627     79.609        0.0481         0.247      10
   4  -127.71657     79.813        0.0018         0.007      11

VASP's OSZICAR for PbO, on the final 6×6×5 k-mesh:
       N       E                     dE             d eps       ncg     rms          rms(c)
DAV:   1    -0.127782765788E+03   -0.12778E+03   -0.16720E+00  4128   0.115E+01    0.154E+00
DAV:   2    -0.127721828174E+03    0.60938E-01   -0.56727E-01  5248   0.476E+00    0.696E-01
DAV:   3    -0.127719608908E+03    0.22193E-02   -0.31322E-02  4032   0.145E+00    0.335E-01
DAV:   4    -0.127719691571E+03   -0.82664E-04   -0.67646E-03  4784   0.773E-01    0.940E-02
DAV:   5    -0.127719535578E+03    0.15599E-03   -0.10456E-03  4816   0.357E-01    0.335E-02
DAV:   6    -0.127719552186E+03   -0.16608E-04   -0.11076E-04  4112   0.795E-02    0.119E-02
DAV:   7    -0.127719550943E+03    0.12424E-05   -0.59169E-06  4224   0.252E-02    0.138E-03
DAV:   8    -0.127719551588E+03   -0.64433E-06   -0.41376E-07  2656   0.421E-03
   1 F= -.12771955E+03 E0= -.12771955E+03  d E =-.124540E-24

Ba4Zr3TiO12, as DFT relaxed it:
P4/mmm; a 4.154, b 4.154, c 16.525, α 90.0, β 90.0, γ 90.0
Ba 2g 0.000 0.000 0.883
Ba 2g 0.000 0.000 0.372
Zr 2h 0.500 0.500 0.245
Zr 1d 0.500 0.500 0.500
Ti 1c 0.500 0.500 0.000
O 2f 0.000 0.500 0.000
O 4i 0.000 0.500 0.245
O 2e 0.000 0.500 0.500
O 2h 0.500 0.500 0.884
O 2h 0.500 0.500 0.372
Ba has 12 O at 2.84–2.97 Å; Zr has 6 O at 2.08–2.13 Å; Ti has 6 O at 1.92–2.08 Å.

The relaxation of Ba4Zr3TiO12 on the coarser k-mesh, printed by the script:
step   energy/eV  volume/Å³  force/(eV/Å)  pressure/GPa  cycles
   1  -338.76518    286.771        0.0731        -0.926      11
   2  -338.77055     285.18         0.004         0.029      12

VASP's OSZICAR for Ba4Zr3TiO12, on the final 6×6×2 k-mesh:
       N       E                     dE             d eps       ncg     rms          rms(c)
DAV:   1    -0.338939133823E+03   -0.33894E+03   -0.75724E+00  6688   0.200E+01    0.278E+00
DAV:   2    -0.338840611200E+03    0.98523E-01   -0.48931E-01  7672   0.802E+00    0.157E+00
DAV:   3    -0.338816443533E+03    0.24168E-01   -0.72345E-02  7680   0.301E+00    0.780E-01
DAV:   4    -0.338812664232E+03    0.37793E-02   -0.40879E-02  7296   0.114E+00    0.203E-01
DAV:   5    -0.338812358425E+03    0.30581E-03   -0.37888E-03  7656   0.545E-01    0.111E-01
DAV:   6    -0.338812261270E+03    0.97155E-04   -0.17176E-03  7696   0.240E-01    0.557E-02
DAV:   7    -0.338812210168E+03    0.51102E-04   -0.23631E-04  7152   0.129E-01    0.180E-02
DAV:   8    -0.338812212512E+03   -0.23444E-05   -0.12018E-04  6944   0.644E-02    0.146E-02
DAV:   9    -0.338812207135E+03    0.53771E-05   -0.72788E-06  3704   0.348E-02
   1 F= -.33881221E+03 E0= -.33881221E+03  d E =-.636561E-12

BaGePbO4, as DFT relaxed it:
P212121; a 6.215, b 7.565, c 10.188, α 90.0, β 90.0, γ 90.0
Ba 4a 0.474 0.749 0.787
Ge 4a 0.519 0.959 0.089
Pb 4a 0.433 0.943 0.408
O 4a 0.436 0.055 0.939
O 4a 0.742 0.054 0.166
O 4a 0.591 0.737 0.053
O 4a 0.298 0.983 0.199
Ba has 8 O at 2.62–2.88 Å; Ge has 4 O at 1.75–1.78 Å; Pb has 3 O at 2.27–2.32 Å.

The relaxation of BaGePbO4 on the coarser k-mesh, printed by the script:
step   energy/eV  volume/Å³  force/(eV/Å)  pressure/GPa  cycles
   1  -538.69761    489.733        0.1864        -0.553      13
   2  -538.73517    479.991        0.1958         0.533      11
   3  -538.73395    479.027        0.1322        -0.137      13
   4  -538.75257    479.067        0.0422        -0.101      16
   5  -538.75478    479.013        0.0109        -0.033      13

VASP's OSZICAR for BaGePbO4, on the final 4×3×3 k-mesh:
       N       E                     dE             d eps       ncg     rms          rms(c)
DAV:   1    -0.538994838333E+03   -0.53899E+03   -0.10750E+01  6320   0.414E+01    0.449E+00
DAV:   2    -0.538771832853E+03    0.22301E+00   -0.20410E+00  7048   0.214E+01    0.629E+00
DAV:   3    -0.538801043305E+03   -0.29210E-01   -0.40999E-01  7480   0.316E+00    0.424E+00
DAV:   4    -0.538794019377E+03    0.70239E-02   -0.30596E-02  6848   0.153E+00    0.317E+00
DAV:   5    -0.538790823807E+03    0.31956E-02   -0.40474E-02  7216   0.158E+00    0.928E-01
DAV:   6    -0.538790352903E+03    0.47090E-03   -0.10074E-02  7008   0.557E-01    0.441E-01
DAV:   7    -0.538790379513E+03   -0.26610E-04   -0.80680E-04  7216   0.212E-01    0.286E-01
DAV:   8    -0.538790348296E+03    0.31216E-04   -0.22673E-04  6784   0.833E-02    0.170E-01
DAV:   9    -0.538790326682E+03    0.21614E-04   -0.23699E-05  3752   0.627E-02    0.953E-02
DAV:  10    -0.538790316650E+03    0.10032E-04   -0.45333E-05  4352   0.372E-02    0.422E-02
DAV:  11    -0.538790316615E+03    0.35161E-07   -0.60754E-06  2880   0.243E-02
   1 F= -.53879032E+03 E0= -.53879032E+03  d E =-.407867-141
